# The study of a defect in HSE06 for F1-1: Na4SrTe2F2

Its self-consistent runs, the preliminary ones and those for corrections included. Energies and band edges depend on the cutoff and k-points, and different programs and functionals share no zero. A gap that is reported also takes in k-points off these meshes
| Program | Functional | Cutoff (eV) | Cell | Å³/atom | k-points | Energy (eV) | Band edges on its mesh (eV) | Pressure (GPa) | Largest force (eV/Å) |
| --- | --- | --- | --- | --- | --- | --- | --- | --- | --- |
| Our DFT code | r2scan+rvv10 | 500 | Na8Sr2Te4F4 | 21.994 | 12 | −50248.32258 | 5.5099 8.5684 | 0.072 | 0.0153 |
| Our DFT code | r2scan+rvv10 | 500 | Na8Sr2Te4F4 | 22.035 | 12 | −50248.32307 | 5.5062 8.5389 | 0.007 | 0.0057 |
| Our DFT code | r2scan+rvv10 | 500 | Na8Sr2Te4F4 | 22.035 | 34 | −50248.32417 | 5.5059 8.5388 | 0.006 | 0.0056 |
| Our DFT code | r2scan (the frozen core as stored) | 500 | Na8Sr2Te4F4 | 22.035 | 12 | −50264.17700 | 5.5280 8.6080 | 0.636 | 0.0073 |
| Our DFT code | r2scan (the frozen core as stored) | 500 | Na8Sr2Te4F4 | 22.035 | 34 | −50264.17804 | 5.5278 8.6080 | 0.635 | 0.0073 |
| Our DFT code | r2scan (the frozen core as stored) | 500 | Na8Sr2Te4F4 | 22.035 | 34 | −50264.17804 | 5.5278 8.6080 |  |  |
| Our DFT code | hse06 (the frozen core as stored) | 500 | Na8Sr2Te4F4 | 22.035 | 12 | −50180.60577 | 5.2358 8.4987 |  |  |
| Our DFT code | r2scan (the frozen core as stored) | 500 | Na8Sr2Te4F4 | 22.035 | 27 | −50264.17807 | 5.5278 8.6080 | 0.635 | 0.0073 |
| VASP | r2scan | 420 | Na8Sr2Te4F4 | 22.035 | 27 | −211.25167 |  | −0.631 | 0.0325 |
| VASP | r2scan+rvv10 | 420 | Na8Sr2Te4F4 | 22.035 | 27 | −206.87718 |  | −1.216 | 0.0338 |
| Our DFT code | r2scan | 500 | Na8Sr2Te4F4 | 22.035 | 12 | −50264.18043 | 5.5283 8.6094 | 0.640 | 0.0072 |
| Our DFT code | r2scan | 500 | Na8Sr2Te4F4 | 22.035 | 34 | −50264.18148 | 5.5281 8.6094 | 0.639 | 0.0072 |
| Our DFT code | r2scan | 500 | Na8Sr2Te4F4 | 22.035 | 12 | −50264.18043 | 5.5283 8.6094 |  |  |

Its other runs
| Program | Run | Functional | Cutoff or basis | Atoms | k-mesh | Charge | Energy (eV) | Levels round the gap (eV) |
| --- | --- | --- | --- | --- | --- | --- | --- | --- |
| VASP | supercell | pbesol | 300 eV | 72 | one point |  | −284.64993 | 2.255 2.326 5.309 5.500 |
| VASP | supercell | pbesol | 300 eV | 71 | one point | +1 | −281.02780 | 2.249 2.329 4.826 5.186 |
| VASP | supercell | pbesol | 300 eV | 71 | one point | +1 | −280.66296 | 2.264 2.317 4.461 5.343 |
| VASP | supercell | pbesol | 300 eV | 71 | one point | -1 | −271.41508 | 2.260 4.954 5.204 5.425 |
| VASP | supercell | pbesol | 300 eV | 71 | one point | -1 | −271.41718 | 2.263 4.938 5.199 5.421 |
| VASP | supercell | pbesol | 300 eV | 71 | one point |  | −276.51281 | 2.292 4.436 5.146 5.418; 2.223 2.298 5.221 5.349 |
| VASP | supercell | pbesol | 300 eV | 71 | one point |  | −276.51287 | 2.291 4.428 5.146 5.418; 2.226 2.297 5.223 5.343 |
| VASP | supercell | pbesol | 300 eV | 71 | one point |  | −276.51349 | 2.293 4.421 5.143 5.413; 2.227 2.299 5.220 5.339 |
| VASP | supercell | r2scan+rvv10 | 420 eV | 72 | one point |  | −827.63312 | 1.866 1.950 5.343 5.542 |
| VASP | supercell | r2scan+rvv10 | 420 eV | 71 | one point | +1 | −822.43498 | 1.891 1.965 4.735 5.213 |
| VASP | supercell | r2scan+rvv10 | 420 eV | 71 | one point | -1 | −812.96699 | 1.874 4.861 5.257 5.480 |
| VASP | supercell | r2scan+rvv10 | 420 eV | 71 | one point |  | −818.17730 | 1.923 4.064 5.184 5.460; 1.841 1.927 5.246 5.407 |
| VASP | supercell | hse06 | 420 eV | 71 | one point | +1 | −313.76212 | 1.566 1.649 4.864 5.406 |
| VASP | supercell | hse06 | 420 eV | 72 | one point |  | −319.08799 | 1.568 1.638 5.545 5.734 |
| VASP | supercell | hse06 | 420 eV | 71 | one point |  | −309.47428 | 1.607 3.886 5.352 5.659; 1.542 1.613 5.438 5.461 |
| VASP | supercell | hse06 | 420 eV | 71 | one point | -1 | −304.41341 | 1.569 4.606 5.422 5.668 |
